# Powder patterns and thermal motion: FrMnCl3, polymorph S19

DFT here is VASP in r²SCAN+rVV10.

The nominal charges in FrMnCl3 are Fr +1, Mn +2 and Cl -1.

Conventional cell of polymorph S19 in DFT, without thermal expansion
| Space group | a (Å) | b | c | α (°) | β | γ |
| --- | --- | --- | --- | --- | --- | --- |
| P1 | 8.097 | 8.956 | 9.938 | 72.3 | 87.9 | 72.4 |

Its highest X-ray peaks from 2θ = 3.1° to 70°, simulated for a wavelength of 1.5406 Å and lines 0.12° wide, each given by the reflection that adds the most at its top
| h k l | d (Å) | 2θ (°) | Peak's height (highest = 100) |
| --- | --- | --- | --- |
| 1 −1 0 | 4.890 | 18.13 | 99 |
| 0 0 2 | 4.726 | 18.76 | 94 |
| 1 2 1 | 4.274 | 20.77 | 78 |
| 2 1 0 | 3.985 | 22.29 | 100 |
| −1 1 2 | 3.857 | 23.04 | 91 |
| 0 3 1 | 2.844 | 31.43 | 96 |

Mean square displacements in S19 at 300 K, in PET-MAD (Å²)
| Cl | Mn | Fr |
| --- | --- | --- |
| 0.0241 | 0.0142 | 0.0277 |

Limits and warnings
Texture, absorption, anomalous scattering and diffuse scattering are left out.
The peaks' angles have no error bar, since PET-MAD's relaxed structure is too far from DFT's for their lines to be compared.
No thermal expansion could be calculated for S19, so its cell is the static one, and a warm sample's lines would shift.
For these phonons DFT's structure of S19 was relaxed afresh in PET-MAD, which changed it by −11.4% in volume and up to 0.85 Å in an atom's place. Only the thermal motion and expansion come from the result, which can differ from the search's structure too.
In S19 43% of the rms force at 600 K isn't harmonic, so its values at that temperature and above are rough.
For Fr in S19 45% of the rms force isn't harmonic at 300 K, so that element's motion is rough from there.
No separate long-range electric term is added to the phonons, so the splitting of longitudinal from transverse optical modes is missing at Γ and rough near it.
Fluorescence from Mn would raise the background at this wavelength (copper Kα₁).
No neutron scattering length is tabulated for Fr in pymatgen, so there is no neutron pattern.

Potential
The potential here is PET-MAD (pet-mad-s v1.6.0), an open one that learned r²SCAN and covers these elements. It has no spin–orbit coupling, and no bar covers that. Fr is given a mass of 223.02, and the heat and damage of radioactive decay are left out.
